# Phonons of F1-1 in DFT: Au5I4Cl

Calculated with VASP (r²SCAN+rVV10) and phonopy.

## The displacements

| Run | Atom | Displacement (Å) | Energy above the undisplaced cell (meV) | Restoring force over displacement (eV/Å²) | Electronic steps |
| --- | --- | --- | --- | --- | --- |
| 1 | Cl 1 | 0.0200 −0.0000 0.0000 | 0.37 | 1.595 | 10 |
| 2 | Cl 1 | −0.0002 0.0200 −0.0000 | 0.83 | 4.431 | 10 |
| 3 | Cl 1 | −0.0025 −0.0054 0.0191 | 1.66 | 8.243 | 10 |
| 4 | Cl 2 | 0.0200 −0.0000 0.0000 | 0.38 | 1.568 | 10 |
| 5 | Cl 2 | −0.0002 0.0200 −0.0000 | 1.01 | 4.521 | 10 |
| 6 | Cl 2 | −0.0025 −0.0054 0.0191 | 1.72 | 8.715 | 10 |
| 7 | Cl 3 | 0.0200 −0.0000 0.0000 | 0.31 | 1.590 | 10 |
| 8 | Cl 3 | −0.0002 0.0200 −0.0000 | 0.91 | 4.372 | 10 |
| 9 | Cl 3 | −0.0025 −0.0054 0.0191 | 1.82 | 8.981 | 10 |
| 10 | Cl 4 | 0.0200 −0.0000 0.0000 | 0.84 | 4.777 | 10 |
| 11 | Cl 4 | −0.0002 0.0200 −0.0000 | 0.28 | 1.486 | 10 |
| 12 | Cl 4 | −0.0025 −0.0054 0.0191 | 1.67 | 8.442 | 10 |
| 13 | I 5 | 0.0200 −0.0000 0.0000 | 0.30 | 1.651 | 10 |
| 14 | I 5 | −0.0002 0.0200 −0.0000 | 1.16 | 5.093 | 10 |
| 15 | I 5 | −0.0025 −0.0054 0.0191 | 1.98 | 9.572 | 10 |
| 16 | I 6 | 0.0200 −0.0000 0.0000 | 1.12 | 5.252 | 10 |
| 17 | I 6 | −0.0002 0.0200 −0.0000 | 0.35 | 1.858 | 10 |
| 18 | I 6 | −0.0025 −0.0054 0.0191 | 2.01 | 9.746 | 10 |
| 19 | I 7 | 0.0200 −0.0000 0.0000 | 0.78 | 4.528 | 10 |
| 20 | I 7 | −0.0002 0.0200 −0.0000 | 0.36 | 1.759 | 10 |
| 21 | I 7 | −0.0025 −0.0054 0.0191 | 1.79 | 9.109 | 10 |
| 22 | I 8 | 0.0200 −0.0000 0.0000 | 0.91 | 4.300 | 10 |
| 23 | I 8 | −0.0002 0.0200 −0.0000 | 0.38 | 1.796 | 10 |
| 24 | I 8 | −0.0025 −0.0054 0.0191 | 1.93 | 9.367 | 10 |
| 25 | I 9 | 0.0200 −0.0000 0.0000 | 0.84 | 4.508 | 10 |
| 26 | I 9 | −0.0002 0.0200 −0.0000 | 0.33 | 1.794 | 10 |
| 27 | I 9 | −0.0025 −0.0054 0.0191 | 1.76 | 8.924 | 10 |
| 28 | I 10 | 0.0200 −0.0000 0.0000 | 0.34 | 1.823 | 10 |
| 29 | I 10 | −0.0002 0.0200 −0.0000 | 0.79 | 4.548 | 10 |
| 30 | I 10 | −0.0025 −0.0054 0.0191 | 1.80 | 8.775 | 10 |
| 31 | I 11 | 0.0200 −0.0000 0.0000 | 1.00 | 4.593 | 10 |
| 32 | I 11 | −0.0002 0.0200 −0.0000 | 0.38 | 1.731 | 10 |
| 33 | I 11 | −0.0025 −0.0054 0.0191 | 1.98 | 9.623 | 10 |
| 34 | I 12 | 0.0200 −0.0000 0.0000 | 0.87 | 4.768 | 10 |
| 35 | I 12 | −0.0002 0.0200 −0.0000 | 0.29 | 1.702 | 10 |
| 36 | I 12 | −0.0025 −0.0054 0.0191 | 1.78 | 9.181 | 10 |
| 37 | I 13 | 0.0200 −0.0000 0.0000 | 0.29 | 1.782 | 10 |
| 38 | I 13 | −0.0002 0.0200 −0.0000 | 0.99 | 5.059 | 10 |
| 39 | I 13 | −0.0025 −0.0054 0.0191 | 1.74 | 9.131 | 10 |
| 40 | I 14 | 0.0200 −0.0000 0.0000 | 0.20 | 1.768 | 10 |
| 41 | I 14 | −0.0002 0.0200 −0.0000 | 1.27 | 5.798 | 10 |
| 42 | I 14 | −0.0025 −0.0054 0.0191 | 2.07 | 9.821 | 10 |
| 43 | I 15 | 0.0200 −0.0000 0.0000 | 1.21 | 5.445 | 10 |
| 44 | I 15 | −0.0002 0.0200 −0.0000 | 0.45 | 1.845 | 10 |
| 45 | I 15 | −0.0025 −0.0054 0.0191 | 1.93 | 9.508 | 10 |
| 46 | I 16 | 0.0200 −0.0000 0.0000 | 0.47 | 2.044 | 10 |
| 47 | I 16 | −0.0002 0.0200 −0.0000 | 1.24 | 6.517 | 10 |
| 48 | I 16 | −0.0025 −0.0054 0.0191 | 1.61 | 8.912 | 10 |
| 49 | I 17 | 0.0200 −0.0000 0.0000 | 0.36 | 1.868 | 10 |
| 50 | I 17 | −0.0002 0.0200 −0.0000 | 1.17 | 5.953 | 10 |
| 51 | I 17 | −0.0025 −0.0054 0.0191 | 2.02 | 9.886 | 10 |
| 52 | I 18 | 0.0200 −0.0000 0.0000 | 1.02 | 4.569 | 10 |
| 53 | I 18 | −0.0002 0.0200 −0.0000 | 0.47 | 1.850 | 10 |
| 54 | I 18 | −0.0025 −0.0054 0.0191 | 1.81 | 9.151 | 10 |
| 55 | I 19 | 0.0200 −0.0000 0.0000 | 0.81 | 4.622 | 10 |
| 56 | I 19 | −0.0002 0.0200 −0.0000 | 0.30 | 1.634 | 10 |
| 57 | I 19 | −0.0025 −0.0054 0.0191 | 1.73 | 8.962 | 10 |
| 58 | I 20 | 0.0200 −0.0000 0.0000 | 0.50 | 1.822 | 10 |
| 59 | I 20 | −0.0002 0.0200 −0.0000 | 0.96 | 5.079 | 10 |
| 60 | I 20 | −0.0025 −0.0054 0.0191 | 1.74 | 9.286 | 10 |
| 61 | Au 21 | 0.0200 −0.0000 0.0000 | 0.65 | 3.448 | 10 |
| 62 | Au 21 | −0.0002 0.0200 −0.0000 | 1.31 | 6.681 | 10 |
| 63 | Au 21 | −0.0025 −0.0054 0.0191 | 1.28 | 6.000 | 10 |
| 64 | Au 22 | 0.0200 −0.0000 0.0000 | 0.67 | 3.122 | 10 |
| 65 | Au 22 | −0.0002 0.0200 −0.0000 | 1.13 | 5.563 | 10 |
| 66 | Au 22 | −0.0025 −0.0054 0.0191 | 2.02 | 10.179 | 10 |
| 67 | Au 23 | 0.0200 −0.0000 0.0000 | 1.17 | 5.685 | 10 |
| 68 | Au 23 | −0.0002 0.0200 −0.0000 | 0.39 | 2.120 | 10 |
| 69 | Au 23 | −0.0025 −0.0054 0.0191 | 1.08 | 5.330 | 10 |
| 70 | Au 24 | 0.0200 −0.0000 0.0000 | 1.09 | 5.669 | 10 |
| 71 | Au 24 | −0.0002 0.0200 −0.0000 | 0.48 | 2.165 | 10 |
| 72 | Au 24 | −0.0025 −0.0054 0.0191 | 1.96 | 9.833 | 10 |
| 73 | Au 25 | 0.0200 −0.0000 0.0000 | 0.61 | 2.876 | 10 |
| 74 | Au 25 | −0.0002 0.0200 −0.0000 | 1.16 | 5.978 | 10 |
| 75 | Au 25 | −0.0025 −0.0054 0.0191 | 1.06 | 5.141 | 10 |
| 76 | Au 26 | 0.0200 −0.0000 0.0000 | 0.73 | 3.330 | 10 |
| 77 | Au 26 | −0.0002 0.0200 −0.0000 | 1.28 | 6.649 | 10 |
| 78 | Au 26 | −0.0025 −0.0054 0.0191 | 2.12 | 10.758 | 10 |
| 79 | Au 27 | 0.0200 −0.0000 0.0000 | 1.15 | 5.992 | 10 |
| 80 | Au 27 | −0.0002 0.0200 −0.0000 | 0.38 | 2.191 | 10 |
| 81 | Au 27 | −0.0025 −0.0054 0.0191 | 1.13 | 5.722 | 10 |
| 82 | Au 28 | 0.0200 −0.0000 0.0000 | 1.14 | 5.710 | 10 |
| 83 | Au 28 | −0.0002 0.0200 −0.0000 | 0.38 | 2.261 | 10 |
| 84 | Au 28 | −0.0025 −0.0054 0.0191 | 1.99 | 9.895 | 10 |
| 85 | Au 29 | 0.0200 −0.0000 0.0000 | 0.59 | 2.774 | 10 |
| 86 | Au 29 | −0.0002 0.0200 −0.0000 | 1.18 | 5.934 | 10 |
| 87 | Au 29 | −0.0025 −0.0054 0.0191 | 1.07 | 5.252 | 10 |
| 88 | Au 30 | 0.0200 −0.0000 0.0000 | 0.63 | 3.302 | 10 |
| 89 | Au 30 | −0.0002 0.0200 −0.0000 | 1.44 | 7.226 | 10 |
| 90 | Au 30 | −0.0025 −0.0054 0.0191 | 2.10 | 10.538 | 10 |
| 91 | Au 31 | 0.0200 −0.0000 0.0000 | 1.25 | 6.126 | 10 |
| 92 | Au 31 | −0.0002 0.0200 −0.0000 | 0.40 | 2.146 | 10 |
| 93 | Au 31 | −0.0025 −0.0054 0.0191 | 1.24 | 6.068 | 10 |
| 94 | Au 32 | 0.0200 −0.0000 0.0000 | 1.36 | 6.633 | 10 |
| 95 | Au 32 | −0.0002 0.0200 −0.0000 | 0.44 | 2.478 | 10 |
| 96 | Au 32 | −0.0025 −0.0054 0.0191 | 2.19 | 10.779 | 10 |
| 97 | Au 33 | 0.0200 −0.0000 0.0000 | 0.62 | 3.351 | 10 |
| 98 | Au 33 | −0.0002 0.0200 −0.0000 | 1.37 | 6.840 | 10 |
| 99 | Au 33 | −0.0025 −0.0054 0.0191 | 1.07 | 5.249 | 10 |
| 100 | Au 34 | 0.0200 −0.0000 0.0000 | 0.57 | 2.891 | 10 |
| 101 | Au 34 | −0.0002 0.0200 −0.0000 | 1.20 | 5.866 | 10 |
| 102 | Au 34 | −0.0025 −0.0054 0.0191 | 2.07 | 10.017 | 10 |
| 103 | Au 35 | 0.0200 −0.0000 0.0000 | 1.37 | 6.810 | 10 |
| 104 | Au 35 | −0.0002 0.0200 −0.0000 | 0.54 | 2.514 | 10 |
| 105 | Au 35 | −0.0025 −0.0054 0.0191 | 1.19 | 5.994 | 10 |
| 106 | Au 36 | 0.0200 −0.0000 0.0000 | 1.26 | 6.153 | 10 |
| 107 | Au 36 | −0.0002 0.0200 −0.0000 | 0.43 | 2.133 | 10 |
| 108 | Au 36 | −0.0025 −0.0054 0.0191 | 2.10 | 10.365 | 10 |
| 109 | Au 37 | 0.0200 −0.0000 0.0000 | 0.60 | 3.197 | 10 |
| 110 | Au 37 | −0.0002 0.0200 −0.0000 | 1.40 | 6.855 | 10 |
| 111 | Au 37 | −0.0025 −0.0054 0.0191 | 1.21 | 6.285 | 10 |
| 112 | Au 38 | 0.0200 −0.0000 0.0000 | 0.61 | 3.184 | 10 |
| 113 | Au 38 | −0.0002 0.0200 −0.0000 | 1.38 | 6.836 | 10 |
| 114 | Au 38 | −0.0025 −0.0054 0.0191 | 2.23 | 10.805 | 10 |
| 115 | Au 39 | 0.0200 −0.0000 0.0000 | 1.17 | 5.816 | 10 |
| 116 | Au 39 | −0.0002 0.0200 −0.0000 | 0.45 | 2.177 | 10 |
| 117 | Au 39 | −0.0025 −0.0054 0.0191 | 1.03 | 5.389 | 10 |
| 118 | Au 40 | 0.0200 −0.0000 0.0000 | 1.19 | 5.932 | 10 |
| 119 | Au 40 | −0.0002 0.0200 −0.0000 | 0.50 | 2.201 | 10 |
| 120 | Au 40 | −0.0025 −0.0054 0.0191 | 2.01 | 10.483 | 10 |
| 121 | Cl 1 | −0.0200 0.0000 −0.0000 | 0.26 | 1.578 | 10 |
| 122 | Cl 1 | 0.0002 −0.0200 0.0000 | 0.95 | 4.467 | 10 |
| 123 | Cl 1 | 0.0025 0.0054 −0.0191 | 1.76 | 8.813 | 10 |
| 124 | Cl 2 | −0.0200 0.0000 −0.0000 | 0.25 | 1.593 | 10 |
| 125 | Cl 2 | 0.0002 −0.0200 0.0000 | 0.81 | 4.588 | 10 |
| 126 | Cl 2 | 0.0025 0.0054 −0.0191 | 1.65 | 8.123 | 10 |
| 127 | Cl 3 | −0.0200 0.0000 −0.0000 | 0.31 | 1.548 | 10 |
| 128 | Cl 3 | 0.0002 −0.0200 0.0000 | 0.86 | 4.456 | 10 |
| 129 | Cl 3 | 0.0025 0.0054 −0.0191 | 1.67 | 8.442 | 10 |
| 130 | Cl 4 | −0.0200 0.0000 −0.0000 | 1.08 | 4.802 | 10 |
| 131 | Cl 4 | 0.0002 −0.0200 0.0000 | 0.32 | 1.509 | 10 |
| 132 | Cl 4 | 0.0025 0.0054 −0.0191 | 1.82 | 9.017 | 10 |
| 133 | I 5 | −0.0200 0.0000 −0.0000 | 0.36 | 1.645 | 10 |
| 134 | I 5 | 0.0002 −0.0200 0.0000 | 0.87 | 5.062 | 10 |
| 135 | I 5 | 0.0025 0.0054 −0.0191 | 1.75 | 9.064 | 10 |
| 136 | I 6 | −0.0200 0.0000 −0.0000 | 0.99 | 5.271 | 10 |
| 137 | I 6 | 0.0002 −0.0200 0.0000 | 0.39 | 1.854 | 10 |
| 138 | I 6 | 0.0025 0.0054 −0.0191 | 1.76 | 9.136 | 10 |
| 139 | I 7 | −0.0200 0.0000 −0.0000 | 1.04 | 4.569 | 10 |
| 140 | I 7 | 0.0002 −0.0200 0.0000 | 0.34 | 1.762 | 10 |
| 141 | I 7 | 0.0025 0.0054 −0.0191 | 1.97 | 9.675 | 10 |
| 142 | I 8 | −0.0200 0.0000 −0.0000 | 0.80 | 4.288 | 10 |
| 143 | I 8 | 0.0002 −0.0200 0.0000 | 0.34 | 1.796 | 10 |
| 144 | I 8 | 0.0025 0.0054 −0.0191 | 1.70 | 8.814 | 10 |
| 145 | I 9 | −0.0200 0.0000 −0.0000 | 0.95 | 4.476 | 10 |
| 146 | I 9 | 0.0002 −0.0200 0.0000 | 0.38 | 1.802 | 10 |
| 147 | I 9 | 0.0025 0.0054 −0.0191 | 1.92 | 9.461 | 10 |
| 148 | I 10 | −0.0200 0.0000 −0.0000 | 0.39 | 1.831 | 10 |
| 149 | I 10 | 0.0002 −0.0200 0.0000 | 1.04 | 4.574 | 10 |
| 150 | I 10 | 0.0025 0.0054 −0.0191 | 1.82 | 9.321 | 10 |
| 151 | I 11 | −0.0200 0.0000 −0.0000 | 0.85 | 4.595 | 10 |
| 152 | I 11 | 0.0002 −0.0200 0.0000 | 0.32 | 1.725 | 10 |
| 153 | I 11 | 0.0025 0.0054 −0.0191 | 1.75 | 9.045 | 10 |
| 154 | I 12 | −0.0200 0.0000 −0.0000 | 1.04 | 4.742 | 10 |
| 155 | I 12 | 0.0002 −0.0200 0.0000 | 0.40 | 1.699 | 10 |
| 156 | I 12 | 0.0025 0.0054 −0.0191 | 2.01 | 9.728 | 10 |
| 157 | I 13 | −0.0200 0.0000 −0.0000 | 0.42 | 1.775 | 10 |
| 158 | I 13 | 0.0002 −0.0200 0.0000 | 1.03 | 5.060 | 10 |
| 159 | I 13 | 0.0025 0.0054 −0.0191 | 2.01 | 9.688 | 10 |
| 160 | I 14 | −0.0200 0.0000 −0.0000 | 0.51 | 1.775 | 10 |
| 161 | I 14 | 0.0002 −0.0200 0.0000 | 1.05 | 5.824 | 10 |
| 162 | I 14 | 0.0025 0.0054 −0.0191 | 1.74 | 9.259 | 10 |
| 163 | I 15 | −0.0200 0.0000 −0.0000 | 0.96 | 5.422 | 10 |
| 164 | I 15 | 0.0002 −0.0200 0.0000 | 0.29 | 1.845 | 10 |
| 165 | I 15 | 0.0025 0.0054 −0.0191 | 1.76 | 8.967 | 10 |
| 166 | I 16 | −0.0200 0.0000 −0.0000 | 0.35 | 2.031 | 10 |
| 167 | I 16 | 0.0002 −0.0200 0.0000 | 1.36 | 6.515 | 10 |
| 168 | I 16 | 0.0025 0.0054 −0.0191 | 2.06 | 9.454 | 10 |
| 169 | I 17 | −0.0200 0.0000 −0.0000 | 0.38 | 1.878 | 10 |
| 170 | I 17 | 0.0002 −0.0200 0.0000 | 1.21 | 5.957 | 10 |
| 171 | I 17 | 0.0025 0.0054 −0.0191 | 1.83 | 9.330 | 10 |
| 172 | I 18 | −0.0200 0.0000 −0.0000 | 0.81 | 4.583 | 10 |
| 173 | I 18 | 0.0002 −0.0200 0.0000 | 0.27 | 1.844 | 10 |
| 174 | I 18 | 0.0025 0.0054 −0.0191 | 1.74 | 8.605 | 10 |
| 175 | I 19 | −0.0200 0.0000 −0.0000 | 1.04 | 4.645 | 10 |
| 176 | I 19 | 0.0002 −0.0200 0.0000 | 0.35 | 1.632 | 10 |
| 177 | I 19 | 0.0025 0.0054 −0.0191 | 1.96 | 9.520 | 10 |
| 178 | I 20 | −0.0200 0.0000 −0.0000 | 0.24 | 1.829 | 10 |
| 179 | I 20 | 0.0002 −0.0200 0.0000 | 1.07 | 5.058 | 10 |
| 180 | I 20 | 0.0025 0.0054 −0.0191 | 2.09 | 9.845 | 10 |
| 181 | Au 21 | −0.0200 0.0000 −0.0000 | 0.73 | 3.468 | 10 |
| 182 | Au 21 | 0.0002 −0.0200 0.0000 | 1.33 | 6.543 | 10 |
| 183 | Au 21 | 0.0025 0.0054 −0.0191 | 1.12 | 5.950 | 10 |
| 184 | Au 22 | −0.0200 0.0000 −0.0000 | 0.60 | 3.209 | 10 |
| 185 | Au 22 | 0.0002 −0.0200 0.0000 | 1.10 | 5.586 | 10 |
| 186 | Au 22 | 0.0025 0.0054 −0.0191 | 2.06 | 10.219 | 10 |
| 187 | Au 23 | −0.0200 0.0000 −0.0000 | 1.09 | 5.681 | 10 |
| 188 | Au 23 | 0.0002 −0.0200 0.0000 | 0.45 | 2.121 | 10 |
| 189 | Au 23 | 0.0025 0.0054 −0.0191 | 1.07 | 5.390 | 10 |
| 190 | Au 24 | −0.0200 0.0000 −0.0000 | 1.20 | 5.800 | 10 |
| 191 | Au 24 | 0.0002 −0.0200 0.0000 | 0.39 | 2.147 | 10 |
| 192 | Au 24 | 0.0025 0.0054 −0.0191 | 2.00 | 9.891 | 10 |
| 193 | Au 25 | −0.0200 0.0000 −0.0000 | 0.51 | 2.801 | 10 |
| 194 | Au 25 | 0.0002 −0.0200 0.0000 | 1.20 | 5.879 | 10 |
| 195 | Au 25 | 0.0025 0.0054 −0.0191 | 1.01 | 5.229 | 10 |
| 196 | Au 26 | −0.0200 0.0000 −0.0000 | 0.61 | 3.325 | 10 |
| 197 | Au 26 | 0.0002 −0.0200 0.0000 | 1.35 | 6.527 | 10 |
| 198 | Au 26 | 0.0025 0.0054 −0.0191 | 2.20 | 10.745 | 10 |
| 199 | Au 27 | −0.0200 0.0000 −0.0000 | 1.24 | 6.011 | 10 |
| 200 | Au 27 | 0.0002 −0.0200 0.0000 | 0.50 | 2.177 | 10 |
| 201 | Au 27 | 0.0025 0.0054 −0.0191 | 1.15 | 5.757 | 10 |
| 202 | Au 28 | −0.0200 0.0000 −0.0000 | 1.15 | 5.766 | 10 |
| 203 | Au 28 | 0.0002 −0.0200 0.0000 | 0.52 | 2.266 | 10 |
| 204 | Au 28 | 0.0025 0.0054 −0.0191 | 1.95 | 9.854 | 10 |
| 205 | Au 29 | −0.0200 0.0000 −0.0000 | 0.52 | 2.746 | 10 |
| 206 | Au 29 | 0.0002 −0.0200 0.0000 | 1.21 | 5.967 | 10 |
| 207 | Au 29 | 0.0025 0.0054 −0.0191 | 1.05 | 5.301 | 10 |
| 208 | Au 30 | −0.0200 0.0000 −0.0000 | 0.69 | 3.240 | 10 |
| 209 | Au 30 | 0.0002 −0.0200 0.0000 | 1.42 | 7.093 | 10 |
| 210 | Au 30 | 0.0025 0.0054 −0.0191 | 2.09 | 10.433 | 10 |
| 211 | Au 31 | −0.0200 0.0000 −0.0000 | 1.21 | 6.141 | 10 |
| 212 | Au 31 | 0.0002 −0.0200 0.0000 | 0.47 | 2.164 | 10 |
| 213 | Au 31 | 0.0025 0.0054 −0.0191 | 1.17 | 5.980 | 10 |
| 214 | Au 32 | −0.0200 0.0000 −0.0000 | 1.34 | 6.800 | 10 |
| 215 | Au 32 | 0.0002 −0.0200 0.0000 | 0.56 | 2.491 | 10 |
| 216 | Au 32 | 0.0025 0.0054 −0.0191 | 2.14 | 10.874 | 10 |
| 217 | Au 33 | −0.0200 0.0000 −0.0000 | 0.70 | 3.336 | 10 |
| 218 | Au 33 | 0.0002 −0.0200 0.0000 | 1.39 | 6.945 | 10 |
| 219 | Au 33 | 0.0025 0.0054 −0.0191 | 1.05 | 5.376 | 10 |
| 220 | Au 34 | −0.0200 0.0000 −0.0000 | 0.59 | 2.918 | 10 |
| 221 | Au 34 | 0.0002 −0.0200 0.0000 | 1.15 | 5.868 | 10 |
| 222 | Au 34 | 0.0025 0.0054 −0.0191 | 1.93 | 9.955 | 10 |
| 223 | Au 35 | −0.0200 0.0000 −0.0000 | 1.33 | 6.677 | 10 |
| 224 | Au 35 | 0.0002 −0.0200 0.0000 | 0.48 | 2.545 | 10 |
| 225 | Au 35 | 0.0025 0.0054 −0.0191 | 1.21 | 5.976 | 10 |
| 226 | Au 36 | −0.0200 0.0000 −0.0000 | 1.16 | 6.010 | 10 |
| 227 | Au 36 | 0.0002 −0.0200 0.0000 | 0.41 | 2.131 | 10 |
| 228 | Au 36 | 0.0025 0.0054 −0.0191 | 2.01 | 10.233 | 10 |
| 229 | Au 37 | −0.0200 0.0000 −0.0000 | 0.68 | 3.246 | 10 |
| 230 | Au 37 | 0.0002 −0.0200 0.0000 | 1.37 | 6.998 | 10 |
| 231 | Au 37 | 0.0025 0.0054 −0.0191 | 1.29 | 6.259 | 10 |
| 232 | Au 38 | −0.0200 0.0000 −0.0000 | 0.67 | 3.216 | 10 |
| 233 | Au 38 | 0.0002 −0.0200 0.0000 | 1.38 | 7.010 | 10 |
| 234 | Au 38 | 0.0025 0.0054 −0.0191 | 2.11 | 10.939 | 10 |
| 235 | Au 39 | −0.0200 0.0000 −0.0000 | 1.13 | 5.737 | 10 |
| 236 | Au 39 | 0.0002 −0.0200 0.0000 | 0.41 | 2.190 | 10 |
| 237 | Au 39 | 0.0025 0.0054 −0.0191 | 1.15 | 5.500 | 10 |
| 238 | Au 40 | −0.0200 0.0000 −0.0000 | 1.15 | 5.875 | 10 |
| 239 | Au 40 | 0.0002 −0.0200 0.0000 | 0.38 | 2.236 | 10 |
| 240 | Au 40 | 0.0025 0.0054 −0.0191 | 2.15 | 10.352 | 10 |

## The run that the report quotes

```
DAV:   4    -0.140455670172E+04    0.99338E-02   -0.68460E-02  8464   0.174E+00    0.456E-01
DAV:   5    -0.140455710881E+04   -0.40709E-03   -0.96866E-03  7616   0.442E-01    0.313E-01
DAV:   6    -0.140455722247E+04   -0.11366E-03   -0.12140E-03  8184   0.280E-01    0.172E-01
DAV:   7    -0.140455721426E+04    0.82057E-05   -0.27800E-04  7928   0.883E-02    0.891E-02
DAV:   8    -0.140455721809E+04   -0.38268E-05   -0.12445E-04  8848   0.513E-02    0.483E-02
DAV:   9    -0.140455721872E+04   -0.63211E-06   -0.27884E-05  8232   0.341E-02    0.201E-02
DAV:  10    -0.140455721920E+04   -0.47864E-06   -0.16745E-06  2752   0.148E-02
   1 F= -.14045572E+04 E0= -.14045572E+04  d E =-.126631E-95
```

```
  FREE ENERGIE OF THE ION-ELECTRON SYSTEM (eV)
  ---------------------------------------------------
  free  energy   TOTEN  =     -1404.55721920 eV

  energy  without entropy=    -1404.55721920  energy(sigma->0) =    -1404.55721920
 POSITION                                       TOTAL-FORCE (eV/Angst)
 -----------------------------------------------------------------------------------
      1.89216     -0.97325     12.15775        -0.002500      0.003314      0.003832
      6.57740      3.71458      8.33725        -0.002698     -0.004921     -0.004110
      4.75353      0.11386      8.28567         0.000321     -0.004501     -0.005593
      5.59091      6.74782      5.36753         0.005950      0.001059      0.003386
      8.31850     -2.01013      8.07813         0.001415     -0.006784     -0.007281
      8.41276      7.71360      1.37746        -0.005320      0.000437     -0.008014
      2.03172     -0.95302      5.64230         0.006193     -0.000214      0.003005
      6.53573      3.81876      1.23438        -0.003924      0.002419     -0.010295
     -0.17879      4.81016      5.62957         0.003460      0.001280      0.003183
      0.01668      4.93982     12.39924         0.000002      0.006970      0.003684
      4.73361      0.04479      1.25135        -0.003470     -0.002253     -0.008130
      7.49149      0.90646      5.62665         0.004544      0.003091      0.005888
      7.67561      0.96587     12.35163         0.004539      0.000322      0.008823
      2.92395      5.86915      8.17663         0.005974     -0.001024     -0.014546
      2.76854      5.77252      1.39003        -0.002993     -0.002757     -0.009766
      5.66202     -2.88191     12.16879        -0.001134      0.006284      0.013485
      0.94172      1.92095      8.21603        -0.000871      0.000691     -0.005839
      0.95827      1.96315      1.35825        -0.005732     -0.004931     -0.002737
      3.81830      2.97322      5.65210         0.005858      0.000930      0.005348
      3.72332      2.79513     12.33489        -0.012971     -0.016679      0.207691
      2.38919     -2.33182     10.24364         0.001655      0.002333     -0.003207
     -0.52813      6.27295     10.20097        -0.001535     -0.000665      0.000649
      0.43347      8.21118      3.51851        -0.001859      0.001693      0.000471
      1.31409      5.29502      3.52431         0.001906     -0.002392      0.001045
      0.44332      3.46888     10.26308        -0.007059      0.001708     -0.002747
      7.09013      2.36895     10.24441         0.001961      0.001781      0.002022
      7.92168      4.31508      3.41773         0.002243      0.003685      0.001051
     -0.47045      1.45694      3.50684         0.000271      0.003217      0.000208
      8.03164     -0.50033     10.19991        -0.002049      0.000668     -0.000507
      5.17586     -1.31265     10.16855         0.002797     -0.003041      0.001446
      6.12899      0.48062      3.43468        -0.000327      0.001459     -0.001126
      6.97826      7.21485      3.47981        -0.000838      0.003104     -0.000997
      6.12859      5.15640     10.19537         0.007483      0.003697     -0.001816
      3.30106      4.29124     10.23234        -0.021835      0.075796     -0.093001
      4.20145      6.27314      3.48819        -0.000475     -0.001473     -0.000034
      5.16795      3.38541      3.44310        -0.002590      0.000068     -0.002148
      4.24977      1.43563     10.20951         0.027423     -0.066727     -0.084205
      1.44347      0.42045     10.26213        -0.001936     -0.002841     -0.004162
      2.36122      2.43260      3.53221        -0.000764     -0.001007      0.002255
      3.36619     -0.45369      3.44282        -0.001116     -0.003795      0.002789
 -----------------------------------------------------------------------------------
    total drift:                               -0.000841     -0.002315     -0.002801
```

## Frequencies at the wave vectors that the supercell holds, in THz

Further known sources of error: the phonons' missing dipole–dipole term.
